# Phonons of SiSe2 in DFT: Ti2Si3Se9O

Calculated with VASP (r²SCAN+rVV10) and phonopy.

## The displacements

| Run | Atom | Displacement (Å) | Energy above the undisplaced cell (meV) | Restoring force over displacement (eV/Å²) | Electronic steps |
| --- | --- | --- | --- | --- | --- |
| 1 | Si 1 | −0.0088 −0.0145 −0.0106 | 2.92 | 15.805 | 10 |
| 2 | Si 1 | −0.0088 0.0145 −0.0106 | 3.66 | 18.187 | 10 |
| 3 | Si 1 | 0.0047 0.0000 −0.0194 | 2.50 | 13.981 | 10 |
| 4 | Se 17 | −0.0088 −0.0145 −0.0106 | 1.51 | 10.598 | 10 |
| 5 | Se 17 | −0.0088 0.0145 −0.0106 | 1.76 | 9.725 | 10 |
| 6 | Se 17 | 0.0047 0.0000 −0.0194 | 0.86 | 3.619 | 10 |
| 7 | Se 33 | −0.0088 −0.0145 −0.0106 | 1.99 | 7.928 | 10 |
| 8 | Se 33 | −0.0088 0.0145 −0.0106 | 1.13 | 12.183 | 10 |
| 9 | Se 33 | 0.0047 0.0000 −0.0194 | 2.57 | 12.332 | 10 |
| 10 | Si 1 | 0.0088 0.0145 0.0106 | 3.43 | 15.935 | 10 |
| 11 | Si 1 | 0.0088 −0.0145 0.0106 | 3.59 | 18.089 | 10 |
| 12 | Si 1 | −0.0047 0.0000 0.0194 | 3.24 | 14.727 | 10 |
| 13 | Se 17 | 0.0088 0.0145 0.0106 | 2.68 | 10.344 | 10 |
| 14 | Se 17 | 0.0088 −0.0145 0.0106 | 2.11 | 9.672 | 10 |
| 15 | Se 17 | −0.0047 0.0000 0.0194 | 0.58 | 3.604 | 10 |
| 16 | Se 33 | 0.0088 0.0145 0.0106 | 1.17 | 7.919 | 10 |
| 17 | Se 33 | 0.0088 −0.0145 0.0106 | 3.69 | 11.910 | 10 |
| 18 | Se 33 | −0.0047 0.0000 0.0194 | 2.22 | 11.643 | 10 |

## The run that the report quotes

```
DAV:   4    -0.616051184363E+03    0.14387E-01   -0.14655E-01   368   0.739E-01    0.394E-01
DAV:   5    -0.616049594976E+03    0.15894E-02   -0.11890E-02   400   0.246E-01    0.848E-02
DAV:   6    -0.616049732400E+03   -0.13742E-03   -0.10009E-03   432   0.618E-02    0.624E-02
DAV:   7    -0.616049702568E+03    0.29832E-04   -0.50760E-05   416   0.157E-02    0.379E-02
DAV:   8    -0.616049701302E+03    0.12656E-05   -0.16302E-05   400   0.745E-03    0.186E-02
DAV:   9    -0.616049699164E+03    0.21388E-05   -0.66102E-06   368   0.484E-03    0.536E-03
DAV:  10    -0.616049700091E+03   -0.92688E-06   -0.12133E-06   224   0.226E-03
   1 F= -.61604970E+03 E0= -.61604970E+03  d E =-.104607E-11
```

```
  FREE ENERGIE OF THE ION-ELECTRON SYSTEM (eV)
  ---------------------------------------------------
  free  energy   TOTEN  =      -616.04970009 eV

  energy  without entropy=     -616.04970009  energy(sigma->0) =     -616.04970009
 POSITION                                       TOTAL-FORCE (eV/Angst)
 -----------------------------------------------------------------------------------
     -2.22438     -5.24631    -14.27333         0.038742     -0.005432     -0.309981
     -3.66748     -5.24631     -8.31039         0.003851     -0.005440     -0.006377
     -3.66748      3.01648     -8.31039         0.005575     -0.009155     -0.016998
     -2.21968      3.01648    -14.29277         0.008443     -0.010694     -0.015595
     -2.74128      7.14788    -18.71262        -0.006816     -0.005151      0.014808
     -4.18909      7.14788    -12.73024        -0.006800     -0.015359      0.009994
     -4.18909     -1.11491    -12.73024        -0.003887     -0.007495      0.010710
     -2.74128     -1.11491    -18.71262        -0.008228     -0.012368      0.014468
     -4.91299      5.24631     -9.73905        -0.005422      0.008631      0.018697
     -3.46519      5.24631    -15.72143        -0.004422      0.010856      0.014889
     -3.46519     -3.01648    -15.72143         0.011851     -0.003766      0.024617
     -4.91299     -3.01648     -9.73905        -0.007701      0.011934      0.015449
     -4.39139     -7.14788     -5.31919         0.000392      0.020388      0.007752
     -2.94358     -7.14788    -11.30158        -0.013832     -0.029585      0.004593
     -2.94358      1.11491    -11.30158         0.005162      0.007792     -0.013351
     -4.39139      1.11491     -5.31919         0.005728      0.010930     -0.013205
     -1.33320     -3.23243    -14.92744        -0.072238     -0.064692      0.031047
     -2.78101     -3.23243     -8.94506        -0.038197     -0.015189     -0.004212
     -2.78101      5.03036     -8.94506        -0.039939     -0.013865     -0.003231
     -1.33320      5.03036    -14.92744        -0.041450     -0.013844     -0.002101
     -3.62776      0.89897    -18.07795         0.041737     -0.014267      0.002356
     -5.07557      0.89897    -12.09556         0.039901     -0.014162      0.003041
     -0.06143      0.89897     -6.06204         0.044291     -0.006165      0.004060
      1.38638      0.89897    -12.04442         0.039279     -0.016829     -0.000351
     -5.79947      3.23243     -9.10437         0.039757      0.014011      0.002584
     -4.35166      3.23243    -15.08676         0.038895      0.014427      0.003275
     -4.35166     -5.03036    -15.08676         0.045194      0.012668      0.024633
     -5.79947     -5.03036     -9.10437         0.040705      0.013258      0.001921
     -3.50491     -0.89897     -5.95387        -0.040904      0.014003     -0.001764
     -2.05710     -0.89897    -11.93625        -0.040135      0.015190     -0.003236
     -7.07124     -0.89897    -17.96977        -0.037749      0.021958     -0.001022
     -8.51905     -0.89897    -11.98739        -0.038904      0.014882     -0.003137
     -6.19539      1.12542    -21.05269        -0.075105      0.103955      0.027817
     -7.64320      1.12542    -15.07030        -0.042026      0.058364     -0.012943
     -2.62906      1.12542     -9.03678        -0.045137      0.058474     -0.004136
     -1.18125      1.12542    -15.01916        -0.045327      0.058487     -0.003810
     -5.22752      5.25681    -12.00384         0.046256      0.061267      0.002186
     -3.77971      5.25681    -17.98623         0.044488      0.057136      0.005245
     -3.77971     -3.00598    -17.98623         0.044006      0.059483      0.001790
     -5.22752     -3.00598    -12.00384         0.044883      0.056552      0.005109
     -0.93728     -1.12542     -2.97913         0.044864     -0.059099      0.003434
      0.51053     -1.12542     -8.96151         0.044182     -0.057846      0.005050
     -4.50361     -1.12542    -14.99504         0.041192     -0.054753      0.005249
     -5.95142     -1.12542     -9.01265         0.045035     -0.059187      0.003447
     -1.90515     -5.25681    -12.02797        -0.015123     -0.035549      0.163265
     -3.35296     -5.25681     -6.04559        -0.045192     -0.058114     -0.008627
     -3.35296      3.00598     -6.04559        -0.044831     -0.058852     -0.003326
     -1.90515      3.00598    -12.02797        -0.045044     -0.057787     -0.004079
 -----------------------------------------------------------------------------------
    total drift:                               -0.000047     -0.000035      0.000011
```

## Frequencies at the wave vectors that the supercell holds, in THz

(0.000, 0.500, 0.500): 0.98 0.98 1.35 1.35 1.60 1.60 2.18 2.18 2.42 2.42 2.86 2.86 3.66 3.66 3.75 3.75 4.38 4.38 5.33 5.33 6.30 6.30 7.14 7.14 10.47 10.47 11.19 11.19 12.38 12.38 13.11 13.11 13.83 13.83 14.78 14.78

(0.500, 0.000, 0.500): 1.28 1.28 1.62 1.62 1.67 1.67 2.29 2.29 2.79 2.79 3.14 3.14 3.17 3.17 4.17 4.17 4.25 4.25 4.76 4.76 6.30 6.30 7.11 7.11 10.55 10.55 11.26 11.26 12.42 12.42 13.06 13.06 14.39 14.39 14.58 14.58

(0.500, 0.500, 0.000): 1.38 1.38 1.58 1.58 2.12 2.12 2.22 2.22 2.31 2.31 3.00 3.00 3.39 3.39 4.03 4.03 4.31 4.31 4.76 4.76 6.34 6.34 7.13 7.13 10.55 10.55 11.24 11.24 12.36 12.36 13.50 13.50 13.96 13.96 14.95 14.95

Further known sources of error: the phonons' missing dipole–dipole term.
